# A shear to the peak of the stress for S2: Ga2Sb5F21

Its self-consistent runs. A gap that is reported also takes in k-points off these meshes
| Program | Functional | Cutoff (eV) | Cell | Å³/atom | k-points | Energy (eV) | Band edges on its mesh (eV) | Pressure (GPa) | Largest force (eV/Å) |
| --- | --- | --- | --- | --- | --- | --- | --- | --- | --- |
| Our DFT code | r2scan+rvv10 | 500 | Ga2Sb5F21 | 14.292 | 26 | −57072.74067 | 3.3296 8.3838 | −0.177 | 0.0020 |
| Our DFT code | r2scan+rvv10 | 500 | Ga2Sb5F21 | 14.435 | 26 | −57072.72958 | 3.1823 8.2528 | −0.450 | 0.0009 |
| Our DFT code | r2scan+rvv10 | 500 | Ga2Sb5F21 | 14.435 | 26 | −57072.72835 | 3.1888 8.2384 | −0.488 | 0.0012 |
| Our DFT code | r2scan+rvv10 | 500 | Ga2Sb5F21 | 14.435 | 26 | −57072.73366 | 3.1901 8.2580 | −0.431 | 0.0019 |
| Our DFT code | r2scan+rvv10 | 500 | Ga2Sb5F21 | 14.292 | 26 | −57072.74115 | 3.3349 8.3858 | −0.156 | 0.0025 |
| Our DFT code | r2scan+rvv10 | 500 | Ga2Sb5F21 | 14.292 | 26 | −57072.73496 | 3.3309 8.3893 | −0.152 | 0.0009 |
| Our DFT code | r2scan+rvv10 | 500 | Ga2Sb5F21 | 14.202 | 26 | −57072.74297 | 3.4255 8.4674 | 0.013 | 0.0008 |
| Our DFT code | r2scan+rvv10 | 500 | Ga2Sb5F21 | 14.208 | 26 | −57072.74301 | 3.4186 8.4612 | 0.001 | 0.0011 |
| Our DFT code | r2scan+rvv10 | 500 | Ga2Sb5F21 | 13.959 | 26 | −57072.65700 | 3.7401 8.6834 | 0.737 | 0.0014 |
| Our DFT code | r2scan+rvv10 | 500 | Ga2Sb5F21 | 14.403 | 26 | −57072.68940 | 3.2779 8.2827 | −0.189 | 0.0019 |
| Our DFT code | r2scan+rvv10 | 500 | Ga2Sb5F21 | 14.320 | 26 | −57072.69121 | 3.3669 8.3596 | −0.019 | 0.0017 |
| Our DFT code | r2scan+rvv10 | 500 | Ga2Sb5F21 | 14.312 | 26 | −57072.69122 | 3.3755 8.3680 | −0.000 | 0.0017 |
| Our DFT code | r2scan+rvv10 | 500 | Ga2Sb5F21 | 14.125 | 26 | −57072.72735 | 3.5257 8.5345 | 0.219 | 0.0010 |
| Our DFT code | r2scan+rvv10 | 500 | Ga2Sb5F21 | 14.281 | 26 | −57072.73023 | 3.3648 8.3969 | −0.086 | 0.0016 |
| Our DFT code | r2scan+rvv10 | 500 | Ga2Sb5F21 | 14.239 | 26 | −57072.73049 | 3.4095 8.4347 | −0.004 | 0.0020 |
| Our DFT code | r2scan+rvv10 | 500 | Ga2Sb5F21 | 14.238 | 26 | −57072.73051 | 3.4105 8.4361 | −0.001 | 0.0018 |
| Our DFT code | r2scan+rvv10 | 500 | Ga2Sb5F21 | 14.237 | 26 | −57072.73052 | 3.4110 8.4366 | 0.002 | 0.0020 |
| Our DFT code | r2scan+rvv10 | 500 | Ga2Sb5F21 | 14.265 | 26 | −57072.71280 | 3.4037 8.4111 | 0.009 | 0.0018 |
| Our DFT code | r2scan+rvv10 | 500 | Ga2Sb5F21 | 14.271 | 26 | −57072.71287 | 3.3974 8.4066 | 0.002 | 0.0019 |
| Our DFT code | r2scan+rvv10 | 500 | Ga2Sb5F21 | 14.273 | 26 | −57072.71286 | 3.3959 8.4050 | −0.003 | 0.0015 |
| Our DFT code | r2scan+rvv10 | 500 | Ga2Sb5F21 | 14.308 | 26 | −57072.69119 | 3.3803 8.3715 | 0.005 | 0.0012 |
| Our DFT code | r2scan+rvv10 | 500 | Ga2Sb5F21 | 14.310 | 26 | −57072.69124 | 3.3774 8.3702 | 0.005 | 0.0017 |
| Our DFT code | r2scan+rvv10 | 500 | Ga2Sb5F21 | 14.312 | 26 | −57072.69124 | 3.3751 8.3682 | 0.002 | 0.0023 |
| Our DFT code | r2scan+rvv10 | 500 | Ga2Sb5F21 | 14.350 | 26 | −57072.66715 | 3.3504 8.3267 | 0.006 | 0.0018 |
| Our DFT code | r2scan+rvv10 | 500 | Ga2Sb5F21 | 14.359 | 26 | −57072.66722 | 3.3418 8.3185 | −0.004 | 0.0019 |
| Our DFT code | r2scan+rvv10 | 500 | Ga2Sb5F21 | 14.358 | 26 | −57072.66727 | 3.3407 8.3185 | −0.002 | 0.0015 |
| Our DFT code | r2scan+rvv10 | 500 | Ga2Sb5F21 | 14.403 | 26 | −57072.64198 | 3.3034 8.2641 | −0.014 | 0.0015 |
| Our DFT code | r2scan+rvv10 | 500 | Ga2Sb5F21 | 14.398 | 26 | −57072.64228 | 3.3085 8.2693 | 0.003 | 0.0020 |
| Our DFT code | r2scan+rvv10 | 500 | Ga2Sb5F21 | 14.400 | 26 | −57072.64226 | 3.3064 8.2670 | −0.001 | 0.0017 |
| Our DFT code | r2scan+rvv10 | 500 | Ga2Sb5F21 | 14.439 | 26 | −57072.61677 | 3.2812 8.2140 | −0.009 | 0.0022 |
| Our DFT code | r2scan+rvv10 | 500 | Ga2Sb5F21 | 14.437 | 26 | −57072.61702 | 3.2811 8.2162 | −0.001 | 0.0020 |
| Our DFT code | r2scan+rvv10 | 500 | Ga2Sb5F21 | 14.474 | 26 | −57072.59139 | 3.2802 8.1663 | −0.011 | 0.0004 |
| Our DFT code | r2scan+rvv10 | 500 | Ga2Sb5F21 | 14.471 | 26 | −57072.59164 | 3.2806 8.1701 | −0.000 | 0.0010 |
| Our DFT code | r2scan+rvv10 | 500 | Ga2Sb5F21 | 14.503 | 26 | −57072.56630 | 3.2895 8.1244 | −0.008 | 0.0012 |
| Our DFT code | r2scan+rvv10 | 500 | Ga2Sb5F21 | 14.500 | 26 | −57072.56647 | 3.2910 8.1278 | 0.003 | 0.0019 |
| Our DFT code | r2scan+rvv10 | 500 | Ga2Sb5F21 | 14.501 | 26 | −57072.56646 | 3.2901 8.1264 | −0.001 | 0.0009 |
| Our DFT code | r2scan+rvv10 | 500 | Ga2Sb5F21 | 14.531 | 26 | −57072.54150 | 3.3007 8.0834 | −0.012 | 0.0019 |
| Our DFT code | r2scan+rvv10 | 500 | Ga2Sb5F21 | 14.530 | 26 | −57072.54179 | 3.3015 8.0848 | −0.003 | 0.0023 |
| Our DFT code | r2scan+rvv10 | 500 | Ga2Sb5F21 | 14.557 | 26 | −57072.51751 | 3.3090 8.0434 | −0.025 | 0.0021 |
| Our DFT code | r2scan+rvv10 | 500 | Ga2Sb5F21 | 14.548 | 26 | −57072.51773 | 3.3173 8.0516 | −0.002 | 0.0017 |
